# Thermodynamic integration for S1: Zn3Ag2As2O9

Its self-consistent runs, the preliminary ones and those for corrections included. Energies and band edges depend on the cutoff and k-points, and different programs and functionals share no zero
| Program | Functional | Cutoff (eV) | Cell | Å³/atom | k-points | Energy (eV) | Pressure (GPa) | Largest force (eV/Å) |
| --- | --- | --- | --- | --- | --- | --- | --- | --- |
| VASP | r2scan+rvv10 | 600 | Ag2Zn3As2O9 | 12.565 | 26 | −163.93156 | −0.048 | 0.0244 |
| VASP | r2scan+rvv10 | 600 | Ag4Zn6As4O18 | 13.015 | 6 | −323.18473 | −1.330 | 6.4621 |
| VASP | r2scan+rvv10 | 600 | Ag4Zn6As4O18 | 15.409 | 6 | −316.17500 | −3.098 | 6.7605 |
| VASP | r2scan+rvv10 | 600 | Ag4Zn6As4O18 | 16.358 | 6 | −309.67066 | −6.258 | 7.3597 |
| VASP | r2scan+rvv10 | 600 | Ag4Zn6As4O18 | 12.874 | 6 | −326.52409 | −1.402 | 2.3756 |
| VASP | r2scan+rvv10 | 600 | Ag4Zn6As4O18 | 15.837 | 6 | −315.31624 | −4.883 | 5.3990 |
| VASP | r2scan+rvv10 | 600 | Ag4Zn6As4O18 | 20.021 | 6 | −305.67345 | −4.063 | 8.1420 |
| VASP | r2scan+rvv10 | 600 | Ag4Zn6As4O18 | 13.105 | 6 | −324.69761 | −3.787 | 3.2044 |
| VASP | r2scan+rvv10 | 600 | Ag4Zn6As4O18 | 13.102 | 6 | −323.24970 | −0.972 | 3.8969 |
| VASP | r2scan+rvv10 | 600 | Ag4Zn6As4O18 | 12.180 | 6 | −326.11609 | 5.926 | 2.2947 |
| VASP | r2scan+rvv10 | 600 | Ag4Zn6As4O18 | 13.212 | 6 | −324.76187 | −3.401 | 2.7634 |
| VASP | r2scan+rvv10 | 600 | Ag4Zn6As4O18 | 12.991 | 6 | −321.82584 | 0.331 | 3.3650 |
| VASP | r2scan+rvv10 | 600 | Ag4Zn6As4O18 | 14.131 | 6 | −316.81755 | −0.805 | 6.4201 |
| VASP | r2scan+rvv10 | 600 | Ag4Zn6As4O18 | 12.796 | 6 | −324.50231 | 0.130 | 3.8911 |
| VASP | r2scan+rvv10 | 600 | Ag4Zn6As4O18 | 14.091 | 6 | −320.14263 | −3.514 | 6.5385 |
| VASP | r2scan+rvv10 | 600 | Ag4Zn6As4O18 | 15.048 | 6 | −310.31591 | −3.581 | 5.4753 |
